# Local structure and the atoms' vibrations: CoRe6Au, polymorph F1 (part 2 of 2)

CoRe6Au is treated as an alloy, with no charges.

## Ordering F1-41

Where a shell is narrow, a measurement sees its thermal σ² and the static variance of its lengths added together. By kind, and split at any gap of over 0.2 Å, these are:

| Pair | Contacts in the primitive cell | Mean length (Å) | Static variance (Å²) | Thermal σ² at 20 K (Å²) | At 300 K | Range of lengths (Å) | Range of σ² at 300 K |
| --- | --- | --- | --- | --- | --- | --- | --- |
| Co–Re | 96 | 2.703 | 0.0004 | 0.0018 | 0.0042 | 2.675 to 2.757 | 0.0036 to 0.0047 |
| Re–Re | 192 | 2.712 | 0.0043 | 0.0011 | 0.0030 | 2.586 to 2.917 | 0.0024 to 0.0038 |
| Re–Au | 96 | 2.759 | 0.0004 | 0.0010 | 0.0028 | 2.723 to 2.802 | 0.0024 to 0.0031 |

### Pair distribution

Every pair within 13.5 Å adds a Gaussian of variance σ² at its distance. With ρᵢⱼ(r) the pairs of two elements per Å and per atom, each counted from both of its atoms, ρ the atoms per Å³ and w an element's weight, G(r) = Σ wᵢ·wⱼ·ρᵢⱼ(r)/(⟨w⟩²·r) − 4πr·ρ. Here ρ = 1/14.246. For X-rays w is taken as the atomic number, and for neutrons it is the natural element's scattering length in pymatgen's table. At 300 K, in 1/Å²:

| r (Å) | X-rays | neutrons |
| --- | --- | --- |
| 1.20 | −1.06 | −1.06 |
| 1.30 | −1.15 | −1.15 |
| 1.40 | −1.23 | −1.23 |
| 1.50 | −1.32 | −1.32 |
| 1.60 | −1.41 | −1.41 |
| 1.70 | −1.50 | −1.50 |
| 1.80 | −1.59 | −1.59 |
| 1.90 | −1.68 | −1.68 |
| 2.00 | −1.76 | −1.76 |
| 2.10 | −1.85 | −1.85 |
| 2.20 | −1.94 | −1.94 |
| 2.30 | −2.03 | −2.03 |
| 2.40 | −2.12 | −2.12 |
| 2.50 | −1.96 | −1.94 |
| 2.60 | 4.49 | 4.83 |
| 2.70 | 18.89 | 18.73 |
| 2.80 | 11.05 | 10.39 |
| 2.90 | −0.81 | −0.76 |
| 3.00 | −2.49 | −2.47 |
| 3.10 | −2.73 | −2.73 |
| 3.20 | −2.82 | −2.82 |
| 3.30 | −2.91 | −2.91 |
| 3.40 | −3.00 | −3.00 |
| 3.50 | −3.09 | −3.09 |
| 3.60 | −3.14 | −3.13 |
| 3.70 | −1.62 | −1.53 |
| 3.80 | 3.61 | 3.77 |
| 3.90 | 2.04 | 2.13 |
| 4.00 | −1.89 | −1.78 |
| 4.10 | −3.49 | −3.48 |
| 4.20 | −3.58 | −3.57 |
| 4.30 | −2.54 | −2.49 |
| 4.40 | −1.60 | −1.56 |
| 4.50 | −2.84 | −2.81 |
| 4.60 | 1.15 | 1.04 |
| 4.70 | 13.35 | 12.88 |
| 4.80 | 8.30 | 8.37 |
| 4.90 | −1.96 | −1.84 |
| 5.00 | −3.39 | −3.37 |
| 5.10 | 3.33 | 3.30 |
| 5.20 | 6.08 | 5.83 |
| 5.30 | −0.72 | −0.65 |
| 5.40 | −0.88 | −0.75 |
| 5.50 | 0.20 | 0.27 |
| 5.60 | −3.25 | −3.15 |
| 5.70 | −4.92 | −4.91 |
| 5.80 | −5.11 | −5.11 |
| 5.90 | −4.93 | −4.92 |
| 6.00 | −1.19 | −1.14 |
| 6.10 | 4.71 | 4.57 |
| 6.20 | −0.75 | −0.85 |
| 6.30 | −4.09 | −4.08 |
| 6.40 | 1.17 | 1.10 |
| 6.50 | 3.09 | 2.98 |
| 6.60 | −1.03 | −0.93 |
| 6.70 | 1.25 | 1.29 |
| 6.80 | 0.50 | 0.54 |
| 6.90 | −1.69 | −1.57 |
| 7.00 | 2.57 | 2.76 |
| 7.10 | 3.54 | 3.90 |
| 7.20 | 10.26 | 10.18 |
| 7.30 | 9.57 | 9.32 |
| 7.40 | −2.46 | −2.41 |
| 7.50 | −6.35 | −6.34 |
| 7.60 | −6.47 | −6.48 |
| 7.70 | −3.54 | −3.64 |
| 7.80 | 0.94 | 0.82 |
| 7.90 | −3.29 | −3.22 |
| 8.00 | −6.41 | −6.40 |

### Kinetic energies and isotopes

An atom's kinetic energy K is half of its share of every mode's energy, and its mean force constant is its mass times its mean square angular frequency. K exceeds the classical 3kT/2 by an amount that, when hot, goes as the force constant over the mass, so among one element's sites the stiffest draws the heavy isotopes most. Modes too soft to count elsewhere are given their classical energy here. For a nominal isotope one unit heavier than the element's mean mass m, whether or not it has one, ln β = (K/kT − 3/2)/(m + 1), to first order in the mass. For the first site below at 300 K that is (42.550/25.852 − 1.5)/(58.93 + 1) = 2.43×10⁻³. Between two phases at equilibrium the difference of their 1000 ln β is the vibrational part of the fractionation, per thousand. In the heaviest elements the nucleus's size matters more.

| Element | Atoms | Nearest neighbour (Å) | K at 20 K (meV) | K at 300 K | K at 600 K | Force constant (N/m) | 1000 ln β at 300 K | At 600 K |
| --- | --- | --- | --- | --- | --- | --- | --- | --- |
| Co | 1 | 2.678 | 20.895 | 42.550 | 79.472 | 180 | 2.43 | 0.62 |
| Co | 1 | 2.680 | 20.865 | 42.535 | 79.464 | 179 | 2.42 | 0.62 |
| Co | 1 | 2.686 | 20.739 | 42.487 | 79.439 | 177 | 2.39 | 0.61 |
| Co | 1 | 2.681 | 20.558 | 42.421 | 79.405 | 174 | 2.35 | 0.60 |
| Co | 1 | 2.686 | 20.961 | 42.574 | 79.484 | 181 | 2.45 | 0.62 |
| Co | 1 | 2.683 | 20.936 | 42.573 | 79.484 | 181 | 2.45 | 0.62 |
| Co | 1 | 2.675 | 20.786 | 42.515 | 79.454 | 178 | 2.41 | 0.61 |
| Co | 1 | 2.681 | 20.724 | 42.485 | 79.438 | 177 | 2.39 | 0.61 |
| Re | 1 | 2.626 | 14.852 | 40.767 | 78.560 | 297 | 0.41 | 0.10 |
| Re | 1 | 2.639 | 14.689 | 40.719 | 78.535 | 290 | 0.40 | 0.10 |
| Re | 1 | 2.631 | 15.031 | 40.816 | 78.585 | 305 | 0.42 | 0.11 |
| Re | 1 | 2.634 | 14.728 | 40.727 | 78.539 | 291 | 0.40 | 0.10 |
| Re | 1 | 2.628 | 14.556 | 40.679 | 78.515 | 284 | 0.39 | 0.10 |
| Re | 1 | 2.614 | 14.780 | 40.744 | 78.548 | 294 | 0.41 | 0.10 |
| Re | 1 | 2.643 | 14.856 | 40.765 | 78.559 | 297 | 0.41 | 0.10 |
| Re | 1 | 2.633 | 14.961 | 40.793 | 78.573 | 301 | 0.42 | 0.11 |
| Re | 1 | 2.614 | 15.019 | 40.801 | 78.577 | 302 | 0.42 | 0.11 |
| Re | 1 | 2.640 | 14.985 | 40.792 | 78.572 | 301 | 0.42 | 0.10 |
| Re | 1 | 2.631 | 15.084 | 40.818 | 78.586 | 305 | 0.42 | 0.11 |
| Re | 1 | 2.646 | 15.323 | 40.887 | 78.620 | 315 | 0.44 | 0.11 |
| Re | 1 | 2.614 | 14.765 | 40.740 | 78.546 | 293 | 0.41 | 0.10 |
| Re | 1 | 2.610 | 14.802 | 40.753 | 78.553 | 295 | 0.41 | 0.10 |
| Re | 1 | 2.612 | 14.822 | 40.758 | 78.555 | 296 | 0.41 | 0.10 |
| Re | 1 | 2.594 | 14.884 | 40.772 | 78.562 | 298 | 0.41 | 0.10 |
| Re | 1 | 2.664 | 14.785 | 40.742 | 78.547 | 294 | 0.41 | 0.10 |
| Re | 1 | 2.611 | 14.858 | 40.770 | 78.561 | 298 | 0.41 | 0.10 |
| Re | 1 | 2.623 | 15.184 | 40.848 | 78.601 | 309 | 0.43 | 0.11 |
| Re | 1 | 2.594 | 14.901 | 40.773 | 78.563 | 298 | 0.41 | 0.10 |
| Re | 1 | 2.640 | 15.135 | 40.832 | 78.593 | 307 | 0.42 | 0.11 |
| Re | 1 | 2.586 | 14.759 | 40.737 | 78.544 | 293 | 0.40 | 0.10 |
| Re | 1 | 2.626 | 15.038 | 40.811 | 78.582 | 304 | 0.42 | 0.11 |
| Re | 1 | 2.626 | 15.123 | 40.831 | 78.592 | 307 | 0.42 | 0.11 |
| Re | 1 | 2.639 | 14.631 | 40.705 | 78.528 | 288 | 0.40 | 0.10 |
| Re | 1 | 2.669 | 14.707 | 40.728 | 78.540 | 291 | 0.40 | 0.10 |
| Re | 1 | 2.660 | 14.448 | 40.652 | 78.501 | 280 | 0.39 | 0.10 |
| Re | 1 | 2.649 | 14.588 | 40.689 | 78.520 | 285 | 0.39 | 0.10 |
| Re | 1 | 2.611 | 14.828 | 40.758 | 78.555 | 296 | 0.41 | 0.10 |
| Re | 1 | 2.634 | 14.495 | 40.668 | 78.509 | 282 | 0.39 | 0.10 |
| Re | 1 | 2.665 | 15.272 | 40.871 | 78.613 | 313 | 0.43 | 0.11 |
| Re | 1 | 2.634 | 14.937 | 40.779 | 78.566 | 299 | 0.41 | 0.10 |
| Re | 1 | 2.661 | 14.844 | 40.761 | 78.557 | 296 | 0.41 | 0.10 |
| Re | 1 | 2.610 | 14.764 | 40.734 | 78.543 | 292 | 0.40 | 0.10 |
| Re | 1 | 2.612 | 14.743 | 40.732 | 78.542 | 292 | 0.40 | 0.10 |
| Re | 1 | 2.649 | 14.813 | 40.753 | 78.553 | 295 | 0.41 | 0.10 |
| Re | 1 | 2.652 | 14.470 | 40.658 | 78.504 | 281 | 0.39 | 0.10 |
| Re | 1 | 2.624 | 14.646 | 40.700 | 78.526 | 287 | 0.40 | 0.10 |
| Re | 1 | 2.644 | 14.593 | 40.686 | 78.518 | 285 | 0.39 | 0.10 |
| Re | 1 | 2.659 | 14.508 | 40.664 | 78.507 | 282 | 0.39 | 0.10 |
| Re | 1 | 2.628 | 14.706 | 40.725 | 78.538 | 291 | 0.40 | 0.10 |
| Re | 1 | 2.634 | 14.583 | 40.690 | 78.521 | 286 | 0.40 | 0.10 |
| Re | 1 | 2.608 | 14.771 | 40.738 | 78.545 | 293 | 0.40 | 0.10 |
| Re | 1 | 2.643 | 14.967 | 40.796 | 78.575 | 302 | 0.42 | 0.11 |
| Re | 1 | 2.608 | 14.770 | 40.744 | 78.548 | 294 | 0.41 | 0.10 |
| Re | 1 | 2.614 | 15.088 | 40.820 | 78.586 | 305 | 0.42 | 0.11 |
| Re | 1 | 2.649 | 14.938 | 40.787 | 78.570 | 300 | 0.42 | 0.10 |
| Re | 1 | 2.586 | 14.815 | 40.750 | 78.551 | 295 | 0.41 | 0.10 |
| Au | 1 | 2.724 | 14.348 | 40.650 | 78.500 | 296 | 0.37 | 0.09 |
| Au | 1 | 2.735 | 13.920 | 40.541 | 78.445 | 278 | 0.34 | 0.09 |
| Au | 1 | 2.734 | 14.051 | 40.575 | 78.462 | 284 | 0.35 | 0.09 |
| Au | 1 | 2.723 | 14.243 | 40.621 | 78.486 | 291 | 0.36 | 0.09 |
| Au | 1 | 2.732 | 14.055 | 40.575 | 78.462 | 284 | 0.35 | 0.09 |
| Au | 1 | 2.729 | 14.145 | 40.598 | 78.474 | 288 | 0.36 | 0.09 |
| Au | 1 | 2.745 | 14.029 | 40.569 | 78.459 | 283 | 0.35 | 0.09 |
| Au | 1 | 2.733 | 13.929 | 40.543 | 78.446 | 279 | 0.34 | 0.09 |

## Limits

The motion is harmonic, so the peaks are symmetric. These values have no error bar of their own. The potential has no spins, so magnetic order, its heat capacity and its coupling to the lattice are left out.
